# A swap for S2: K2NaCa6Ta6Tl2CuO24

Its self-consistent runs, the preliminary ones and those for corrections included. Energies and band edges depend on the cutoff and k-points, and different programs and functionals share no zero. A gap that is reported also takes in k-points off these meshes
| Program | Functional | Cutoff (eV) | Cell | Å³/atom | k-points | Energy (eV) | Band edges on its mesh (eV) | Pressure (GPa) | Largest force (eV/Å) |
| --- | --- | --- | --- | --- | --- | --- | --- | --- | --- |
| Our DFT code | r2scan+rvv10 | 500 | K2Na1Tl2Ca6Cu1Ta6O24 | 15.819 | 8 | −118383.86594 | 6.3999 9.7610 | −0.168 | 0.1128 |
| Our DFT code | r2scan+rvv10 | 500 | K2Na1Tl2Ca6Cu1Ta6O24 | 15.820 | 8 | −118383.86861 | 6.4072 9.7567 | −0.005 | 0.0070 |
| Our DFT code | r2scan+rvv10 | 500 | K2Na1Tl2Ca6Cu1Ta6O24 | 15.820 | 22 | −118383.86871 | 6.4050 9.7675 | −0.005 | 0.0069 |
| Our DFT code | r2scan+rvv10 | 500 | K4Tl4Na2Ca12Cu2Ta12O48 | 15.820 | 4 | −236767.71428 | 6.4318 9.6824 | −0.018 | 0.0232 |
| Our DFT code | r2scan+rvv10 (spin) | 500 | K4Tl4Na2Ca12Cu2Ta12O48 | 15.820 | 4 | −236767.71428 | 6.4318 9.6824 | −0.018 | 0.0232 |
| Our DFT code | r2scan+rvv10 | 500 | Tl4K4Na2Ca12Cu2Ta12O48 | 15.820 | 4 | −236767.65832 | 6.5410 9.7523 | −0.083 | 0.0086 |
| Our DFT code | r2scan+rvv10 (spin) | 500 | Tl4K4Na2Ca12Cu2Ta12O48 | 15.820 | 4 | −236767.65832 | 6.5410 9.7523 | −0.083 | 0.0086 |
| Our DFT code | r2scan+rvv10 | 500 | K4Tl4Na2Ca12Cu2Ta12O48 | 15.820 | 4 | −236767.57652 | 6.5209 9.7978 | −0.103 | 0.0039 |
| Our DFT code | r2scan+rvv10 (spin) | 500 | K4Tl4Na2Ca12Cu2Ta12O48 | 15.820 | 4 | −236767.57652 | 6.5209 9.7978 | −0.103 | 0.0039 |
| Our DFT code | r2scan+rvv10 | 500 | K2Na1Tl2Ca6Cu1Ta6O24 | 15.820 | 11 | −118383.86874 | 6.4072 9.7796 | −0.005 | 0.0069 |
| Our DFT code | r2scan+rvv10 | 500 | K2Na1Tl2Ca6Cu1Ta6O24 | 15.820 | 8 | −118383.86861 | 6.4072 9.7567 |  |  |
| Our DFT code | r2scan+rvv10 | 500 | K2Na1Tl2Ca6Cu1Ta6O24 | 15.820 | 8 | −118383.86857 | 6.4015 9.7895 | −0.005 | 0.0069 |
| Our DFT code | r2scan+rvv10 | 500 | K4Tl4Na2Ca12Cu2Ta12O48 | 15.820 | 6 | −236767.71464 | 6.4340 9.6824 | −0.018 | 0.0232 |
| Our DFT code | r2scan+rvv10 | 500 | Tl4K4Na2Ca12Cu2Ta12O48 | 15.820 | 6 | −236767.65870 | 6.5433 9.7523 | −0.083 | 0.0086 |
| Our DFT code | r2scan+rvv10 | 500 | K4Tl4Na2Ca12Cu2Ta12O48 | 15.820 | 6 | −236767.57688 | 6.5239 9.7978 | −0.103 | 0.0038 |
| Our DFT code | r2scan+rvv10 | 500 | K4Na2Tl4Ca12Cu2Ta12O48 | 15.820 | 4 | −236767.73679 | 6.4011 9.7873 | −0.004 | 0.0147 |
| Our DFT code | r2scan+rvv10 | 500 | Cu2K4Na2Tl4Ca12Ta12O48 | 15.820 | 4 | −236766.94402 | 6.4698 9.6828 | −0.278 | 0.0057 |
| Our DFT code | r2scan+rvv10 (spin) | 500 | Cu2K4Na2Tl4Ca12Ta12O48 | 15.820 | 4 | −236766.94402 | 6.4698 9.6828 | −0.278 | 0.0057 |
| Our DFT code | r2scan+rvv10 | 500 | K4Na2Tl4Cu2Ca12Ta12O48 | 15.820 | 4 | −236767.03819 | 6.7164 9.4584 | −0.350 | 0.0074 |
| Our DFT code | r2scan+rvv10 (spin) | 500 | K4Na2Tl4Cu2Ca12Ta12O48 | 15.820 | 4 | −236767.03819 | 6.7164 9.4584 | −0.350 | 0.0075 |
| Our DFT code | r2scan+rvv10 | 500 | K4Na2Tl4Cu2Ca12Ta12O48 | 15.820 | 6 | −236767.03857 | 6.7164 9.4584 | −0.350 | 0.0075 |
| Our DFT code | r2scan+rvv10 | 500 | Cu2K4Na2Tl4Ca12Ta12O48 | 15.820 | 6 | −236766.94437 | 6.4707 9.6828 | −0.278 | 0.0057 |
| Our DFT code | r2scan+rvv10 | 500 | K4Na2Tl4Ca12Cu2Ta12O48 | 15.820 | 4 | −236767.73706 | 6.4022 9.7897 | −0.001 | 0.0084 |
